# Charges and bonding: In3Ag3N4O16, polymorph S5

Calculated with VASP (r²SCAN+rVV10, r²SCAN and HSE06).

The nominal charges in In3Ag3N4O16 are In +3, Ag +1, N +5 and O -2.

Charges and bonding of In3Ag3N4O16 in polymorph S5
Structure: S5 (P1), 52 atoms
Method: Bader basins of the density in r²SCAN with rVV10, by critic2

Bader charges (e) and basin volumes (Å³), as each element's mean (± is the change with lighter settings and to HSE06, and at least 0.01)
In: +1.95 ± 0.02, nominal charge +3, volume 12.5, sites from +1.93 to +1.98
Ag: +0.76 ± 0.01, nominal charge +1, volume 19.7, sites from +0.70 to +0.80
N: +0.96 ± 0.02, nominal charge +5, volume 5.4, sites from +0.95 to +0.97
O: -0.75 ± 0.01, nominal charge -2, volume 13.2, sites from -1.25 to -0.48
Nominal charges are assumed with the formula, for every polymorph alike, and need not be this structure's oxidation states

Hirshfeld charges (e), as each element's mean
In +0.51, Ag +0.31, N +0.26, O -0.22

Least density on the line between neighbours (e/Å³), as a mean, with their mean distance and the ELF there
N–O: 3.26 at 1.26 Å, ELF 0.86
In–O: 0.53 at 2.17 Å, ELF 0.18
Ag–O: 0.23 at 2.54 Å, ELF 0.07
In–Ag: 0.11 at 3.20 Å, ELF 0.06
Ag–Ag: 0.09 at 3.31 Å, ELF 0.05

Range of the smooth density's electrostatic energy at the nuclei, among each element's sites (eV; not core levels: no exchange, correlation or one-centre terms)
In 0.39, Ag 0.30, N 0.64, O 3.06

Wall time and hardware
Rough PBE steps, only to start the orbitals (for the charges), in VASP at 600 eV, 52 atoms of S5 (P1), 8 k-points, 260 bands: 658 s on 16 CPU cores (Intel(R) Xeon(R) Processor)
r²SCAN+rVV10, self-consistent (for the charges), in VASP at 600 eV, 52 atoms of S5 (P1), 8 k-points, 260 bands: 611 s on 16 CPU cores (Intel(R) Xeon(R) Processor)
r²SCAN+rVV10, ELF of converged orbitals (for the charges), in VASP at 600 eV, 52 atoms of S5 (P1), 8 k-points, 260 bands: 16 s on 16 CPU cores (Intel(R) Xeon(R) Processor)
Rough PBE steps, only to start the orbitals (for the charges' error bars), in VASP at 500 eV, 52 atoms of S5 (P1), 2 k-points, 260 bands: 98 s on 16 CPU cores (Intel(R) Xeon(R) Processor)
r²SCAN, self-consistent (for the charges' error bars), in VASP at 500 eV, 52 atoms of S5 (P1), 2 k-points, 260 bands: 106 s on 16 CPU cores (Intel(R) Xeon(R) Processor)
HSE06, self-consistent from converged r²SCAN orbitals (for the charges' error bars), in VASP at 500 eV, 52 atoms of S5 (P1), 2 k-points, 232 bands: 891 s on 16 CPU cores (Intel(R) Xeon(R) Processor)
Bader basins in critic2, 52 atoms of S5 (P1), grid 90×150×180: 10.3 s with 16 CPU threads (Intel(R) Xeon(R) Processor)
Hirshfeld charges in critic2, 52 atoms of S5 (P1), grid 90×150×180: 21.3 s with 16 CPU threads (Intel(R) Xeon(R) Processor)
